# A search for the first reaction for F1-1: Cs6KTlZn6Au4Cl24

Its self-consistent runs, the preliminary ones and those for corrections included. Energies and band edges depend on the cutoff and k-points, and different programs and functionals share no zero
| Program | Functional | Cutoff (eV) | Cell | Å³/atom | k-points | Energy (eV) | Pressure (GPa) | Largest force (eV/Å) |
| --- | --- | --- | --- | --- | --- | --- | --- | --- |
| VASP | r2scan+rvv10 (spin) | 500 | Zn2Cl4 | 25.103 | 9 | −48.35465 |  | 0.0383 |
| VASP | r2scan+rvv10 | 600 | Zn2Cl4 | 23.560 | 6 | −48.38717 | 0.018 | 0.0022 |
| VASP | r2scan+rvv10 | 600 | Zn2Cl4 | 23.560 | 24 | −48.38867 | 0.075 | 0.0025 |
| VASP | r2scan+rvv10 (spin) | 500 | Cs2Au2Cl6 | 30.196 | 5 | −198.73638 |  | 0.2678 |
| VASP | r2scan+rvv10 | 600 | Cs2Au2Cl6 | 29.580 | 5 | −198.77892 | −0.001 | 0.0015 |
| VASP | r2scan+rvv10 | 600 | Cs2Au2Cl6 | 29.580 | 13 | −198.85752 | −0.034 | 0.1180 |
| VASP | r2scan+rvv10 | 600 | Cs2Au2Cl6 | 29.580 | 12 | −198.86251 | −0.042 | 0.1348 |
| VASP | r2scan+rvv10 (spin) | 500 | Cs2Zn2Cl6 | 27.883 | 6 | −122.31096 |  | 0.0456 |
| VASP | r2scan+rvv10 | 600 | Cs2Zn2Cl6 | 26.626 | 6 | −122.35594 | −0.039 | 0.0017 |
| VASP | r2scan+rvv10 | 600 | Cs2Zn2Cl6 | 26.626 | 15 | −122.35712 | 0.038 | 0.0005 |
| VASP | r2scan+rvv10 (spin) | 500 | K8Zn4Cl16 | 28.764 | 5 | −245.38208 |  | 0.0529 |
| VASP | r2scan+rvv10 | 600 | K8Zn4Cl16 | 27.341 | 3 | −245.51656 | 0.041 | 0.0111 |
| VASP | r2scan+rvv10 | 600 | K8Zn4Cl16 | 27.341 | 12 | −245.51984 | 0.087 | 0.0106 |
| VASP | r2scan+rvv10 (spin) | 500 | Zn2Tl4Cl8 | 29.852 | 8 | −291.70946 |  | 0.0364 |
| VASP | r2scan+rvv10 | 600 | Zn2Tl4Cl8 | 27.690 | 6 | −291.87777 | 0.032 | 0.0047 |
| VASP | r2scan+rvv10 | 600 | Zn2Tl4Cl8 | 27.720 | 6 | −291.87787 | −0.008 | 0.0012 |
| VASP | r2scan+rvv10 | 600 | Zn2Tl4Cl8 | 27.720 | 22 | −291.87077 | 0.061 | 0.0032 |
| VASP | r2scan+rvv10 (spin) | 500 | Ba4F10 | 16.908 | 8 | −188.24522 |  | 0.0803 |
| VASP | r2scan+rvv10 (spin) | 600 | Ba4F10 | 16.628 | 12 | −188.27630 | −0.019 | 0.0041 |
| VASP | r2scan+rvv10 | 500 | Ba4F10 | 16.628 | 17 | −187.78075 |  | 0.1498 |
| VASP | r2scan+rvv10 (spin) | 500 | Ba4F10 | 16.628 | 17 | −188.26389 |  | 0.0236 |
| VASP | r2scan+rvv10 (spin) | 500 | Ba4F10 | 16.628 | 17 | −187.78080 |  | 0.1493 |
| VASP | r2scan+rvv10 (spin) | 500 | Ba4F10 | 16.628 | 17 | −188.25909 |  | 0.0330 |
| VASP | r2scan+rvv10 (spin) | 500 | Ba4F10 | 16.628 | 17 | −188.25836 |  | 0.0349 |
| VASP | r2scan+rvv10 (spin) | 500 | Ba4F10 | 16.628 | 17 | −188.26387 |  | 0.0210 |
| VASP | r2scan+rvv10 (spin) | 500 | Ba8F20 | 16.628 | 12 | −376.52258 |  | 0.0342 |
| VASP | r2scan+rvv10 (spin) | 600 | Ba4F10 | 16.628 | 42 | −188.26667 | −0.035 | 0.0606 |
| VASP | r2scan+rvv10 (spin) | 500 | Ba1F2 | 19.762 | 10 | −45.63153 |  | 0.0000 |
| VASP | r2scan+rvv10 | 600 | Ba1F2 | 19.520 | 8 | −45.62520 | 0.014 | 0.0000 |
| VASP | r2scan+rvv10 | 600 | Ba1F2 | 19.520 | 20 | −45.62528 | −0.003 | 0.0000 |
| VASP | r2scan+rvv10 (spin) | 500 | Ba4F8 | 17.914 | 10 | −182.44329 |  | 0.0223 |
| VASP | r2scan+rvv10 | 600 | Ba4F8 | 17.558 | 8 | −182.44200 | 0.011 | 0.0232 |
| VASP | r2scan+rvv10 | 600 | Ba4F8 | 17.558 | 28 | −182.44258 | −0.007 | 0.0232 |
| VASP | r2scan+rvv10 (spin) | 500 | Ba2F4 | 17.015 | 10 | −90.81487 |  | 0.0000 |
| VASP | r2scan+rvv10 | 600 | Ba2F4 | 16.470 | 8 | −90.82953 | 0.026 | 0.0000 |
| VASP | r2scan+rvv10 | 600 | Ba2F4 | 16.470 | 24 | −90.82941 | −0.006 | 0.0000 |
| VASP | r2scan+rvv10 (spin) | 500 | Ba2Cl2F2 | 23.449 | 9 | −93.95718 |  | 0.0422 |
| VASP | r2scan+rvv10 | 600 | Ba2Cl2F2 | 22.955 | 9 | −93.98176 | 0.007 | 0.0027 |
| VASP | r2scan+rvv10 | 600 | Ba2Cl2F2 | 22.955 | 24 | −93.98213 | 0.039 | 0.0044 |
| VASP | r2scan+rvv10 (spin) | 500 | Ba2Zn7F18 | 12.659 | 10 | −245.69281 |  | 0.0827 |
| VASP | r2scan+rvv10 | 600 | Ba2Zn7F18 | 12.438 | 10 | −245.65479 | 0.096 | 0.0124 |
| VASP | r2scan+rvv10 | 600 | Ba2Zn7F18 | 12.438 | 36 | −245.65473 | 0.087 | 0.0114 |
| VASP | r2scan+rvv10 (spin) | 500 | Cs8Zn4Cl16 | 33.566 | 5 | −392.45512 |  | 0.0260 |
| VASP | r2scan+rvv10 | 600 | Cs8Zn4Cl16 | 32.041 | 3 | −392.57653 | 0.023 | 0.0151 |
| VASP | r2scan+rvv10 | 600 | Cs8Zn4Cl16 | 32.041 | 10 | −392.57868 | 0.035 | 0.0139 |
| VASP | r2scan+rvv10 (spin) | 500 | Cl6Cs2Zn2 | 32.092 | 9 | −122.23670 |  | 0.1565 |
| VASP | r2scan+rvv10 | 600 | Cl6Cs2Zn2 | 29.975 | 6 | −122.31059 | −0.002 | 0.0061 |
| VASP | r2scan+rvv10 | 600 | Cl6Cs2Zn2 | 29.837 | 6 | −122.31795 | 0.007 | 0.0010 |
| VASP | r2scan+rvv10 | 600 | Cl6Cs2Zn2 | 29.837 | 24 | −122.31903 | 0.075 | 0.0007 |
| VASP | r2scan+rvv10 (spin) | 500 | Ba4Zn4Cl2F14 | 15.831 | 8 | −273.58778 |  | 0.0754 |
| VASP | r2scan+rvv10 | 600 | Ba4Zn4Cl2F14 | 15.545 | 6 | −273.56299 | 0.045 | 0.0159 |
| VASP | r2scan+rvv10 | 600 | Ba4Zn4Cl2F14 | 15.545 | 21 | −273.56346 | 0.048 | 0.0159 |
| VASP | r2scan+rvv10 (spin) | 500 | Cs2K4Zn2Cl10 | 29.426 | 5 | −196.56550 |  | 0.0195 |
| VASP | r2scan+rvv10 | 600 | Cs2K4Zn2Cl10 | 28.362 | 4 | −196.63005 | 0.003 | 0.0016 |
| VASP | r2scan+rvv10 | 600 | Cs2K4Zn2Cl10 | 28.362 | 12 | −196.63090 | 0.043 | 0.0015 |
| VASP | r2scan+rvv10 (spin) | 500 | Tl2Cs2Zn2Cl8 | 32.236 | 6 | −243.94212 |  | 0.0285 |
| VASP | r2scan+rvv10 | 600 | Tl2Cs2Zn2Cl8 | 29.574 | 6 | −244.16564 | 0.020 | 0.0246 |
| VASP | r2scan+rvv10 | 600 | Tl2Cs2Zn2Cl8 | 29.634 | 6 | −244.16779 | 0.001 | 0.0035 |
| VASP | r2scan+rvv10 | 600 | Tl2Cs2Zn2Cl8 | 29.634 | 22 | −244.16317 | 0.068 | 0.0036 |
| VASP | r2scan+rvv10 (spin) | 500 | Ba4Zn6F20 | 13.625 | 6 | −315.25901 |  | 0.0782 |
| VASP | r2scan+rvv10 | 600 | Ba4Zn6F20 | 13.419 | 4 | −315.22653 | −0.097 | 0.0149 |
| VASP | r2scan+rvv10 | 600 | Ba4Zn6F20 | 13.419 | 18 | −315.22663 | −0.066 | 0.0150 |
| VASP | r2scan+rvv10 (spin) | 500 | K2Zn2Cl6 | 27.327 | 9 | −85.52619 |  | 0.0597 |
| VASP | r2scan+rvv10 | 600 | K2Zn2Cl6 | 26.122 | 6 | −85.56826 | 0.021 | 0.0061 |
| VASP | r2scan+rvv10 | 600 | K2Zn2Cl6 | 26.122 | 27 | −85.57355 | 0.075 | 0.0094 |
| VASP | r2scan+rvv10 (spin) | 500 | Cs2Tl4Zn2Cl10 | 30.091 | 5 | −365.74367 |  | 0.0402 |
| VASP | r2scan+rvv10 | 600 | Cs2Tl4Zn2Cl10 | 28.885 | 4 | −365.81607 | 0.022 | 0.0128 |
| VASP | r2scan+rvv10 | 600 | Cs2Tl4Zn2Cl10 | 28.885 | 12 | −365.82153 | 0.057 | 0.0120 |
